# Permittivity and Born charges: Mn2Si3S9O, polymorph F2

The nominal charges in Mn2Si3S9O are Mn +4, Si +4, S -2 and O -2.

Settings, polymorph F2 of Mn2Si3S9O
Our DFT code, 500 eV, 0 K, no spin–orbit coupling; structure and forces: r²SCAN+rVV10 with a Hubbard U of 3.3 eV on Mn; field response: HSE06
U of 3.3 eV on Mn: the same as in the magnetic calculations, where it is calculated by linear response
state that was run: F2-1
collinear spins, 0.0 μB in the cell: opposed moments (2 Mn up, 2 Mn down), reached from a parallel start; the lowest order of the magnetic calculations needs a larger cell
error bars cover: the field's k-mesh and the tests of the frequencies, but not the field's cutoff; never the functional's error or temperature
not calculated: relaxation of the cell's shape, conduction, anharmonicity

Permittivity, polymorph F2 of Mn2Si3S9O
gap in this run: 3.15 eV
ε∞ principal values, at zero frequency and with local fields: 3.780  4.184  4.469
ε∞ mean: 4.14 ± 0.02, unsettled on its k-mesh
static principal values: 5.61  6.43  8.08
static mean: 6.71 ± 0.02, unsettled on its k-mesh

Mean Born charges (e)
element  Z*     assumed for the formula
O        -2.44  -2
Si       +2.87  +4
S        -1.16  -2
Mn       +2.13  +4

Modes that add most to the mean static permittivity
cm⁻¹   symmetry  adds  kinetic energy; motion
97.5   A         0.13  S 68%, Mn 26%
275.7  A         0.12  S 66%, Mn 18%
179.0  A         0.10  S 56%, Mn 28%
all 87 real polar modes: 2.56
highest polar frequencies, which may be of different modes: 1110 cm⁻¹ transverse, 1128 longitudinal

Wall time and hardware
Our DFT code, HSE06 with spin, ε∞ and the Born charges: 30 atoms (P1 at rest), 3×2×2 k-points, 500 eV, 130 s on one NVIDIA H100 GPU
Our DFT code, HSE06 with spin, ε∞ and the Born charges on the finer mesh: 30 atoms (P1 at rest), 3×3×2 k-points, 500 eV, 3.0 min on one NVIDIA H100 GPU
